# Powder patterns and thermal motion: Fr5Hg, polymorph S14

DFT here is VASP in r²SCAN+rVV10.

Fr5Hg is treated as an alloy, with no charges.

Conventional cell of polymorph S14 in DFT, without thermal expansion
| Space group | a (Å) | b | c | α (°) | β | γ |
| --- | --- | --- | --- | --- | --- | --- |
| P1 | 5.151 | 20.501 | 43.356 | 86.4 | 86.8 | 84.1 |

Its highest X-ray peaks from 2θ = 3.1° to 70°, simulated for a wavelength of 1.5406 Å and lines 0.12° wide, each given by the reflection that adds the most at its top
| h k l | d (Å) | 2θ (°) | Peak's height (highest = 100) |
| --- | --- | --- | --- |
| 0 0 2 | 21.608 | 4.09 | 100 |
| 0 0 3 | 14.405 | 6.13 | 47 |
| 0 4 5 | 4.500 | 19.71 | 53 |
| −1 1 4 | 4.370 | 20.30 | 31 |
| 0 0 10 | 4.322 | 20.54 | 63 |
| 0 4 −5 | 4.279 | 20.74 | 83 |

Limits and warnings
Texture, absorption, anomalous scattering and diffuse scattering are left out.
The peaks' angles have no error bar, since PET-MAD's relaxed structure is too far from DFT's for their lines to be compared.
No thermal factors or expansion could be calculated for S14, since too many of its interpolated phonons in PET-MAD are imaginary.
Neutrons are strongly absorbed by natural Hg, and that absorption is left out.
No neutron scattering length is tabulated for Fr in pymatgen, so there is no neutron pattern.

Potential
The potential here is PET-MAD (pet-mad-s v1.6.0), an open one that learned r²SCAN and covers these elements. It has no spin–orbit coupling, and no bar covers that. Fr is given a mass of 223.02, and the heat and damage of radioactive decay are left out.
